# Powder patterns and thermal motion: K3AgSe2O6, polymorph S21

DFT here is VASP in r²SCAN+rVV10.

The nominal charges in K3AgSe2O6 are K +1, Ag +1, Se +4 and O -2.

Conventional cell of polymorph S21 at 300 K, from DFT's static cell and the learned potential's expansion by zero-point and thermal motion together
| Space group | a (Å) | b | c | α (°) | β | γ |
| --- | --- | --- | --- | --- | --- | --- |
| Pc | 5.401 | 7.366 | 11.774 | 90.0 | 116.0 | 90.0 |

Its highest X-ray peaks from 2θ = 3.1° to 70°, simulated for a wavelength of 1.5406 Å and lines 0.12° wide, each given by the reflection that adds the most at its top, and how far the learned potential's own cell would shift that
| h k l | d (Å) | 2θ (°) | Peak's height (highest = 100) | Shift in 2θ (°) |
| --- | --- | --- | --- | --- |
| 1 0 0 | 4.856 | 18.25 | 34 | 0.01 |
| 1 2 −1 | 3.043 | 29.33 | 75 | −0.27 |
| 1 0 2 | 2.986 | 29.90 | 64 | 0.12 |
| 1 0 −4 | 2.923 | 30.56 | 60 | −0.12 |
| 2 0 −2 | 2.700 | 33.15 | 75 | −0.14 |
| 0 2 3 | 2.548 | 35.20 | 100 | −0.17 |

Mean square displacements in S21 at 300 K, in the learned potential (Å²)
| O | K | Se | Ag |
| --- | --- | --- | --- |
| 0.0204 | 0.0194 | 0.0146 | 0.0238 |

Limits and warnings
Texture, absorption, anomalous scattering and diffuse scattering are left out.
In S21 43% of the rms force at 600 K isn't harmonic, so its values at that temperature and above are rough.
For Ag in S21 46% of the rms force isn't harmonic at 300 K, so that element's motion is rough from there.
No separate long-range electric term is added to the phonons, so the splitting of longitudinal from transverse optical modes is missing at Γ and rough near it.
